# Thermodynamic integration for Au: GeRh8Au3

Its self-consistent runs, the preliminary ones and those for corrections included. Energies and band edges depend on the cutoff and k-points, and different programs and functionals share no zero
| Program | Functional | Cutoff (eV) | Cell | Å³/atom | k-points | Energy (eV) | Pressure (GPa) | Largest force (eV/Å) |
| --- | --- | --- | --- | --- | --- | --- | --- | --- |
| VASP | r2scan+rvv10 | 600 | Au1 | 17.243 | 104 | −49.42673 | 0.297 | 0.0000 |
| VASP | r2scan+rvv10 | 600 | Au20 | 19.944 | 36 | −981.98515 | 0.297 | 2.8310 |
| VASP | r2scan+rvv10 | 600 | Au21 | 17.398 | 36 | −1036.88410 | 2.394 | 1.2972 |
| VASP | r2scan+rvv10 | 600 | Au22 | 20.383 | 36 | −1079.53206 | −1.671 | 3.5342 |
| VASP | r2scan+rvv10 | 600 | Au23 | 18.794 | 26 | −1132.26358 | −0.319 | 2.4017 |
| VASP | r2scan+rvv10 | 600 | Au20 | 20.996 | 36 | −979.81856 | −1.591 | 6.6655 |
| VASP | r2scan+rvv10 | 600 | Au21 | 18.721 | 36 | −1034.89662 | −2.863 | 2.3640 |
| VASP | r2scan+rvv10 | 600 | Au22 | 20.952 | 36 | −1078.99372 | −2.450 | 2.7516 |
| VASP | r2scan+rvv10 | 600 | Au23 | 18.881 | 26 | −1132.56535 | −2.438 | 3.5467 |
| VASP | r2scan+rvv10 | 600 | Au20 | 20.398 | 36 | −981.50487 | −1.593 | 5.7663 |
| VASP | r2scan+rvv10 | 600 | Au21 | 18.432 | 36 | −1035.83655 | −4.023 | 2.1333 |
| VASP | r2scan+rvv10 | 600 | Au22 | 17.758 | 36 | −1086.77343 | −2.284 | 1.1058 |
| VASP | r2scan+rvv10 | 600 | Au23 | 18.065 | 26 | −1134.51170 | −1.028 | 1.8423 |
| VASP | r2scan+rvv10 | 600 | Au20 | 17.219 | 36 | −987.64937 | 3.483 | 1.4964 |
| VASP | r2scan+rvv10 | 600 | Au21 | 21.919 | 36 | −1027.52589 | −4.251 | 4.0136 |
| VASP | r2scan+rvv10 | 600 | Au22 | 18.487 | 36 | −1085.36931 | −4.509 | 1.6727 |
| VASP | r2scan+rvv10 | 600 | Au23 | 20.155 | 26 | −1126.41909 | 5.766 | 7.6708 |
| VASP | r2scan+rvv10 | 600 | Au20 | 21.245 | 36 | −980.49974 | −3.119 | 3.5465 |
| VASP | r2scan+rvv10 | 600 | Au21 | 21.329 | 36 | −1028.63671 | −2.274 | 4.8807 |
